# The study of a defect in HSE06 for F1-1: KRbTa3AuO9

Its self-consistent runs, the preliminary ones and those for corrections included. Energies and band edges depend on the cutoff and k-points, and different programs and functionals share no zero. A gap that is reported also takes in k-points off these meshes
| Program | Functional | Cutoff (eV) | Cell | Å³/atom | k-points | Energy (eV) | Band edges on its mesh (eV) | Pressure (GPa) | Largest force (eV/Å) |
| --- | --- | --- | --- | --- | --- | --- | --- | --- | --- |
| Our DFT code | r2scan+rvv10 | 500 | Rb4K4Au4Ta12O36 | 15.566 | 7 | −211735.22502 | 7.8508 10.2505 | −0.382 | 0.1899 |
| Our DFT code | r2scan+rvv10 | 500 | Rb4K4Au4Ta12O36 | 15.542 | 7 | −211735.23075 | 7.8861 10.2878 | −0.003 | 0.0091 |
| Our DFT code | r2scan+rvv10 | 500 | Rb4K4Au4Ta12O36 | 15.542 | 26 | −211735.23069 | 7.8875 10.2878 | −0.003 | 0.0091 |
| Our DFT code | r2scan (the frozen core as stored) | 500 | Rb4K4Au4Ta12O36 | 15.542 | 7 | −211800.94937 | 7.9120 10.3104 | 1.040 | 0.0772 |
| Our DFT code | r2scan (the frozen core as stored) | 500 | Rb4K4Au4Ta12O36 | 15.542 | 26 | −211800.94931 | 7.9133 10.3104 | 1.040 | 0.0772 |
| Our DFT code | r2scan (the frozen core as stored) | 500 | Rb4K4Au4Ta12O36 | 15.542 | 26 | −211800.94931 | 7.9133 10.3104 |  |  |
| Our DFT code | hse06 (the frozen core as stored) | 500 | Rb4K4Au4Ta12O36 | 15.542 | 6 | −211513.00335 | 7.4632 10.6418 |  |  |
| Our DFT code | r2scan (the frozen core as stored) | 500 | Rb4K4Au4Ta12O36 | 15.542 | 14 | −211800.94933 | 7.9133 10.3349 | 1.040 | 0.0772 |
| VASP | r2scan | 420 | Rb4K4Au4Ta12O36 | 15.542 | 14 | −1237.53432 |  | 0.585 | 0.1667 |
| VASP | r2scan+rvv10 | 420 | Rb4K4Au4Ta12O36 | 15.542 | 14 | −1224.93354 |  | −0.401 | 0.2238 |
| Our DFT code | r2scan | 500 | Rb4K4Au4Ta12O36 | 15.542 | 7 | −211800.83320 | 7.9162 10.3193 | 1.176 | 0.0485 |
| Our DFT code | r2scan | 500 | Rb4K4Au4Ta12O36 | 15.542 | 26 | −211800.83314 | 7.9175 10.3193 | 1.176 | 0.0485 |
| Our DFT code | r2scan | 500 | Rb4K4Au4Ta12O36 | 15.542 | 7 | −211800.83320 | 7.9162 10.3193 |  |  |
| Our DFT code | r2scan | 500 | Rb4K4Au4Ta12O36 | 15.542 | 10 | −211800.83310 | 7.9179 10.3438 |  |  |

Its other runs
| Program | Run | Functional | Cutoff or basis | Atoms | k-mesh | Charge | Energy (eV) | Levels round the gap (eV) |
| --- | --- | --- | --- | --- | --- | --- | --- | --- |
| VASP | supercell | pbesol | 300 eV | 60 | one point |  | −507.08794 | 1.113 1.395 3.477 3.629 |
| VASP | supercell | pbesol | 300 eV | 59 | one point | +2 | −501.82355 | 1.088 1.359 3.347 3.413 |
| VASP | supercell | pbesol | 300 eV | 59 | one point | +2 | −501.99894 | 1.124 1.385 3.373 3.648 |
| VASP | supercell | pbesol | 300 eV | 59 | one point | +2 | −501.98272 | 1.043 1.577 3.370 3.555 |
| VASP | supercell | pbesol | 300 eV | 59 | one point |  | −495.63663 | 1.288 2.643 3.479 3.602 |
| VASP | supercell | pbesol | 300 eV | 59 | one point |  | −495.72588 | 1.296 2.001 3.542 3.639 |
| VASP | supercell | pbesol | 300 eV | 59 | one point | +1 | −498.77452 | 1.326 2.749 3.417 3.574; 1.069 1.333 3.352 3.608 |
| VASP | supercell | pbesol | 300 eV | 59 | one point | +1 | −498.77434 | 1.332 2.769 3.412 3.576; 1.073 1.339 3.355 3.611 |
| VASP | supercell | pbesol | 300 eV | 59 | one point | +1 | −498.77467 | 1.327 2.759 3.413 3.573; 1.070 1.334 3.352 3.608 |
| VASP | supercell | r2scan+rvv10 | 420 eV | 60 | one point |  | −1224.93744 | 0.674 0.972 3.479 3.630 |
| VASP | supercell | r2scan+rvv10 | 420 eV | 59 | one point | +2 | −1218.48987 | 0.695 0.966 3.370 3.637 |
| VASP | supercell | r2scan+rvv10 | 420 eV | 59 | one point |  | −1212.74025 | 0.884 1.562 3.551 3.624 |
| VASP | supercell | r2scan+rvv10 | 420 eV | 59 | one point | +1 | −1215.55740 | 0.915 2.203 3.398 3.564; 0.641 0.923 3.349 3.592 |
| VASP | supercell | pbesol | 300 eV | 60 | one point |  | −507.08690 | 1.110 1.394 3.474 3.627 |
| VASP | supercell | hse06 | 420 eV | 59 | one point | +2 | −578.94226 | 0.215 0.533 3.718 4.008 |
| VASP | supercell | hse06 | 420 eV | 60 | one point |  | −586.15459 | 0.183 0.526 3.807 3.968 |
| VASP | supercell | hse06 | 420 eV | 59 | one point | +1 | −575.80009 | 0.475 1.972 3.729 3.908; 0.156 0.486 3.671 3.947 |
| VASP | supercell | hse06 | 420 eV | 59 | one point |  | −572.91470 | 0.436 1.164 3.896 3.986 |
